# Searches of neighbouring compositions: Ce2CuSi3S9F

DFT here is VASP in r²SCAN+rVV10. “The potential” is a learned interatomic potential.

Cu4SiS4, as DFT relaxed it:
C2; a 11.247, b 5.548, c 11.056, α 90.0, β 119.5, γ 90.0
Si 4c 0.498 0.483 0.274
Cu 4c 0.255 0.973 0.126
Cu 4c 0.244 0.507 0.377
Cu 2a 0.000 0.117 0.000
Cu 4c 0.515 0.001 0.125
Cu 2b 0.500 0.981 0.500
S 4c 0.137 0.182 0.225
S 4c 0.621 0.249 0.440
S 4c 0.375 0.728 0.313
S 4c 0.368 0.285 0.084
Cu has 2 or 4 S at 2.16–2.39 Å; Si has 4 S at 2.11–2.19 Å; Cu–Cu contacts of 2.50 Å.

The relaxation of Cu4SiS4 on the coarser k-mesh, printed by the script:
step   energy/eV  volume/Å³  force/(eV/Å)  pressure/GPa  cycles
   1  -172.15141    305.872        0.3759        -1.355      11
   2  -172.18217    299.792        0.3782         0.122      15
   3  -172.22234    298.798        0.0909         0.257      14
   4  -172.22812    299.617        0.0405         0.033      16
   5  -172.22909    299.808        0.0211         0.126      17
   6  -172.22907    300.131        0.0087        -0.055      17

VASP's OSZICAR for Cu4SiS4, on the final 5×4×3 k-mesh:
       N       E                     dE             d eps       ncg     rms          rms(c)
DAV:   1    -0.172917584100E+03   -0.17292E+03   -0.75485E+00  8708   0.206E+01    0.104E+01
DAV:   2    -0.172463887576E+03    0.45370E+00   -0.83949E+00  7028   0.414E+01    0.720E+00
DAV:   3    -0.172222486633E+03    0.24140E+00   -0.16043E+00  6628   0.188E+01    0.270E+00
DAV:   4    -0.172230004744E+03   -0.75181E-02   -0.20095E-01  9157   0.577E+00    0.196E+00
DAV:   5    -0.172234634711E+03   -0.46300E-02   -0.74633E-02  8524   0.283E+00    0.972E-01
DAV:   6    -0.172231152661E+03    0.34821E-02   -0.29821E-02  6956   0.291E+00    0.402E-01
DAV:   7    -0.172231501468E+03   -0.34881E-03   -0.72130E-03  8508   0.835E-01    0.140E-01
DAV:   8    -0.172231605805E+03   -0.10434E-03   -0.13360E-03  9812   0.277E-01    0.111E-01
DAV:   9    -0.172231592636E+03    0.13169E-04   -0.14392E-04  9724   0.160E-01    0.601E-02
DAV:  10    -0.172231589564E+03    0.30723E-05   -0.51277E-05  5732   0.114E-01
   1 F= -.17223159E+03 E0= -.17223159E+03  d E =-.290529E-22

Cu2Si2S5, as DFT relaxed it:
Cmc21; a 17.558, b 6.423, c 5.951, α 90.0, β 90.0, γ 90.0
Si 8b 0.902 0.841 0.864
Cu 8b 0.804 0.665 0.386
S 8b 0.695 0.172 0.764
S 8b 0.598 0.654 0.733
S 4a 0.000 0.673 0.755
Cu has 4 S at 2.25–2.30 Å; Si has 4 S at 2.09–2.19 Å.

The relaxation of Cu2Si2S5 on the coarser k-mesh, printed by the script:
step   energy/eV  volume/Å³  force/(eV/Å)  pressure/GPa  cycles
   1  -166.22427    338.755        0.4006        -0.261      10
   2  -166.21948    332.023        0.4052         0.976      13
   3  -166.27397    335.381         0.028         0.156      12
   4  -166.27431    335.575        0.0026         0.069      14

VASP's OSZICAR for Cu2Si2S5, on the final 4×4×3 k-mesh:
       N       E                     dE             d eps       ncg     rms          rms(c)
DAV:   1    -0.166942214549E+03   -0.16694E+03   -0.78287E+00  5472   0.218E+01    0.977E+00
DAV:   2    -0.166603337375E+03    0.33888E+00   -0.86607E+00  4928   0.441E+01    0.734E+00
DAV:   3    -0.166270783474E+03    0.33255E+00   -0.21165E+00  5216   0.165E+01    0.219E+00
DAV:   4    -0.166282677117E+03   -0.11894E-01   -0.13197E-01  4808   0.147E+00    0.672E-01
DAV:   5    -0.166282905565E+03   -0.22845E-03   -0.13335E-02  6052   0.927E-01    0.162E-01
DAV:   6    -0.166282693492E+03    0.21207E-03   -0.18764E-03  5724   0.403E-01    0.830E-02
DAV:   7    -0.166282747165E+03   -0.53673E-04   -0.69534E-04  5360   0.194E-01    0.520E-02
DAV:   8    -0.166282727647E+03    0.19518E-04   -0.14175E-04  5104   0.138E-01    0.184E-02
DAV:   9    -0.166282732554E+03   -0.49071E-05   -0.36599E-05  3872   0.450E-02
   1 F= -.16628273E+03 E0= -.16628273E+03  d E =-.331014E-14

SiSF2, as DFT relaxed it:
P1; a 5.530, b 7.108, c 8.479, α 112.1, β 108.9, γ 90.1
Si 0.580 0.153 0.895
Si 0.280 0.500 0.500
Si 0.783 0.500 0.500
Si 0.184 0.847 0.105
S 0.000 0.253 0.438
S 0.063 0.747 0.562
S 0.428 0.475 0.291
S 0.636 0.525 0.710
F 0.317 0.236 0.844
F 0.268 0.663 0.971
F 0.419 0.968 0.282
F 0.070 0.994 0.009
F 0.971 0.764 0.156
F 0.639 0.031 0.718
F 0.799 0.337 0.029
F 0.562 0.006 0.991
Si has 4 S/F at 1.56–2.13 Å.

The relaxation of SiSF2 on the coarser k-mesh, printed by the script:
step   energy/eV  volume/Å³  force/(eV/Å)  pressure/GPa  cycles
   1  -126.72177    303.447        0.4742         0.942       8
   2  -126.73415    297.413        0.4946         1.194      10
   3  -126.76799    289.453        0.0599         0.132      11
   4  -126.76419    288.131        0.0598        -0.066      10
   5  -126.76968     289.28        0.0098         0.014      10

VASP's OSZICAR for SiSF2, on the final 5×4×3 k-mesh:
       N       E                     dE             d eps       ncg     rms          rms(c)
DAV:   1    -0.126803944768E+03   -0.12680E+03   -0.27133E+00  5652   0.132E+01    0.389E+00
DAV:   2    -0.126773378586E+03    0.30566E-01   -0.15458E-01  6708   0.301E+00    0.300E+00
DAV:   3    -0.126770617563E+03    0.27610E-02   -0.66929E-02  6772   0.155E+00    0.401E-01
DAV:   4    -0.126768763030E+03    0.18545E-02   -0.14678E-02  6756   0.109E+00    0.167E-01
DAV:   5    -0.126768763442E+03   -0.41164E-06   -0.58254E-04  6100   0.176E-01    0.528E-02
DAV:   6    -0.126768772475E+03   -0.90330E-05   -0.10183E-04  6820   0.702E-02    0.318E-02
DAV:   7    -0.126768781033E+03   -0.85587E-05   -0.10698E-05  4204   0.355E-02    0.429E-03
DAV:   8    -0.126768782222E+03   -0.11885E-05   -0.10172E-05  3980   0.173E-02
   1 F= -.12676878E+03 E0= -.12676878E+03  d E =-.126518E-21

Si2SF6, as DFT relaxed it:
P-1; a 4.591, b 7.387, c 8.667, α 103.9, β 93.1, γ 103.9
Si 2i 0.588 0.185 0.495
Si 2i 0.845 0.699 0.911
S 2i 0.347 0.064 0.662
F 2i 0.992 0.690 0.075
F 2i 0.906 0.288 0.205
F 2i 0.891 0.341 0.576
F 2i 0.578 0.514 0.842
F 2i 0.718 0.881 0.937
F 2i 0.406 0.295 0.407
Si has 4 S/F at 1.56–2.11 Å.

The relaxation of Si2SF6 on the coarser k-mesh, printed by the script:
step   energy/eV  volume/Å³  force/(eV/Å)  pressure/GPa  cycles
   1  -136.78835    293.442        0.4736         1.167      10
   2  -136.80423    287.612        0.4927          1.39      10
   3  -136.85192    275.333        0.1187         0.507       9
   4  -136.85147    277.346         0.053        -0.177      12
   5  -136.85289    277.764        0.0613        -0.275      11
   6  -136.85442    275.689        0.0555        -0.112      10
   7   -136.8556    276.034        0.0171        -0.028      15
   8  -136.85491    274.434        0.0284         0.153      13
   9  -136.85542    274.925        0.0073        -0.004      14

VASP's OSZICAR for Si2SF6, on the final 5×4×3 k-mesh:
       N       E                     dE             d eps       ncg     rms          rms(c)
DAV:   1    -0.136898452176E+03   -0.13690E+03   -0.28432E+00  6738   0.153E+01    0.387E+00
DAV:   2    -0.136859614955E+03    0.38837E-01   -0.15358E-01  7812   0.345E+00    0.308E+00
DAV:   3    -0.136856536977E+03    0.30780E-02   -0.56721E-02  7724   0.136E+00    0.586E-01
DAV:   4    -0.136855463738E+03    0.10732E-02   -0.88370E-03  7676   0.917E-01    0.140E-01
DAV:   5    -0.136855406262E+03    0.57476E-04   -0.34776E-04  7484   0.142E-01    0.542E-02
DAV:   6    -0.136855390787E+03    0.15475E-04   -0.92335E-05  7708   0.784E-02    0.383E-02
DAV:   7    -0.136855390463E+03    0.32394E-06   -0.37045E-05  7428   0.586E-02
   1 F= -.13685539E+03 E0= -.13685539E+03  d E =-.611547E-22

SiF4, as DFT relaxed it:
I-43m; a 5.232, b 5.232, c 5.232, α 90.0, β 90.0, γ 90.0
Si 2a 0.000 0.000 0.000
F 8c 0.672 0.328 0.328
Si has 4 F at 1.56 Å.

The relaxation of SiF4 on the coarser k-mesh, printed by the script:
step  energy/eV  volume/Å³  force/(eV/Å)  pressure/GPa  cycles
   1  -36.78791     87.374        0.0341        -0.899       7
   2  -36.79869     85.638        0.0527        -0.803      14
   3  -36.84373     77.252        0.1177        -0.176      12
   4  -36.85102     69.433        0.1843         1.338      12
   5   -36.8561     72.666        0.0141        -0.035      11
   6   -36.8563     72.225        0.0167         -0.37      13
   7  -36.81718     64.754        0.0407         2.142      13
   8  -36.85519     70.762        0.0135         0.126      12
   9  -36.85576     71.228        0.0047         0.138      11
  10  -36.85555      73.33        0.0103        -0.189      13
  11  -36.85647     72.152        0.0005        -0.268      11
  12   -36.8565     71.608        0.0014         0.022      11

VASP's OSZICAR for SiF4, on the final 6×6×6 k-mesh:
       N       E                     dE             d eps       ncg     rms          rms(c)
DAV:   1    -0.368763992863E+02   -0.36876E+02   -0.44468E-01  1248   0.887E+00    0.182E+00
DAV:   2    -0.368573144467E+02    0.19085E-01   -0.44858E-02  1792   0.254E+00    0.155E+00
DAV:   3    -0.368567214050E+02    0.59304E-03   -0.49708E-03  1680   0.507E-01    0.702E-01
DAV:   4    -0.368567030812E+02    0.18324E-04   -0.73132E-04  1728   0.389E-01    0.843E-02
DAV:   5    -0.368567067707E+02   -0.36895E-05   -0.68303E-05  1616   0.725E-02    0.387E-02
DAV:   6    -0.368567133637E+02   -0.65931E-05   -0.70637E-06  1424   0.245E-02    0.146E-02
DAV:   7    -0.368567138200E+02   -0.45630E-06   -0.60155E-07  1056   0.144E-02
   1 F= -.36856714E+02 E0= -.36856714E+02  d E =-.128750E-12

The lowest states of the two searches for SiSF2, in the potential:
group  atoms  Å³/atom  meV/atom
P1        16    18.96       0.0
P1        32    19.29       1.7
P1        64    19.86       3.1
P-1       32    19.51       3.2
P1        16    19.98       3.4
P1        64    20.48       3.6
P21       64    19.86      24.0
P21       32    20.16      26.3
P21       16    17.83      28.2
P1        32    20.91      29.1
P1        64    20.90      29.8
P1        64    20.11      30.7

The lowest of them:
P1; a 5.539, b 7.275, c 8.656, α 112.1, β 108.6, γ 90.1
Si 0.581 0.154 0.893
Si 0.278 0.500 0.500
Si 0.780 0.500 0.500
Si 0.186 0.845 0.107
S 0.999 0.261 0.441
S 0.060 0.740 0.559
S 0.428 0.473 0.295
S 0.631 0.527 0.704
F 0.321 0.236 0.843
F 0.272 0.668 0.977
F 0.418 0.964 0.278
F 0.072 0.988 0.014
F 0.975 0.764 0.157
F 0.642 0.035 0.722
F 0.797 0.332 0.023
F 0.559 0.013 0.987
Si has 4 S/F at 1.55–2.13 Å.

The lowest states of the two searches for Si2SF6, in the potential:
group  atoms  Å³/atom  meV/atom
P-1       18    16.30       0.0
P-1       18    16.29       0.0
P1        18    17.24       0.8
P21       18    17.04       1.0
P-1       18    16.87       1.8
P-1       18    16.89       1.8
P-1       18    16.90       1.8
P-1       18    16.86       1.8
P1        18    16.81       3.2
P21       18    16.64       3.7
P1        18    17.67       3.9
P1        36    16.85       4.4

The lowest of them:
P-1; a 4.717, b 7.566, c 8.832, α 104.3, β 93.0, γ 104.5
Si 2i 0.589 0.182 0.495
Si 2i 0.844 0.700 0.909
S 2i 0.351 0.065 0.658
F 2i 0.988 0.691 0.069
F 2i 0.917 0.283 0.204
F 2i 0.885 0.334 0.574
F 2i 0.587 0.517 0.840
F 2i 0.720 0.876 0.938
F 2i 0.415 0.287 0.407
Si has 4 S/F at 1.55–2.11 Å.

The lowest states of the two searches for Si2S3F2, in the potential:
group  atoms  Å³/atom  meV/atom
P1        56    21.35       0.0
C2221     14    19.30       0.1
P-1       14    21.25       0.5
P-1       56    20.67       0.7
P1        14    21.82       1.5
P1        14    20.34       1.9
P1        14    20.34       1.9
P-1       14    21.33       3.8
P1        14    20.20       3.9
P-1       28    21.42       5.0
P1        56    22.68       5.1
P1        28    22.77       5.5

The lowest of them:
P1; a 5.598, b 14.377, c 15.138, α 79.2, β 87.9, γ 89.0
Si 0.293 0.652 0.275
Si 0.545 0.496 0.604
Si 0.810 0.575 0.199
Si 0.046 0.496 0.603
Si 0.017 0.362 0.036
Si 0.591 0.737 0.886
Si 0.511 0.376 0.922
Si 0.092 0.737 0.885
Si 0.293 0.151 0.775
Si 0.543 0.995 0.103
Si 0.810 0.076 0.699
Si 0.043 0.995 0.103
Si 0.020 0.864 0.535
Si 0.593 0.237 0.386
Si 0.515 0.876 0.422
Si 0.094 0.238 0.386
S 0.284 0.543 0.692
S 0.794 0.391 0.664
S 0.305 0.951 0.012
S 0.653 0.629 0.308
S 0.795 0.099 0.043
S 0.162 0.532 0.232
S 0.332 0.688 0.990
S 0.849 0.635 0.857
S 0.353 0.286 0.281
S 0.360 0.300 0.043
S 0.833 0.841 0.911
S 0.879 0.349 0.912
S 0.281 0.041 0.192
S 0.792 0.890 0.163
S 0.307 0.452 0.513
S 0.652 0.129 0.808
S 0.797 0.601 0.544
S 0.161 0.032 0.732
S 0.335 0.189 0.490
S 0.852 0.136 0.357
S 0.350 0.786 0.781
S 0.364 0.802 0.543
S 0.836 0.341 0.412
S 0.882 0.850 0.411
F 0.797 0.650 0.109
F 0.250 0.744 0.203
F 0.165 0.168 0.865
F 0.682 0.484 0.183
F 0.441 0.483 0.911
F 0.020 0.469 0.046
F 0.872 0.309 0.120
F 0.412 0.341 0.838
F 0.799 0.150 0.609
F 0.248 0.243 0.703
F 0.166 0.668 0.364
F 0.681 0.985 0.682
F 0.444 0.984 0.409
F 0.024 0.970 0.545
F 0.876 0.810 0.620
F 0.416 0.841 0.338
Si has 4 S/F at 1.57–2.14 Å.

The lowest states of the two searches for CuSiS2F, in the potential:
group  atoms  Å³/atom  meV/atom
Cmc21     10    17.75       0.0
Cm        10    17.75       0.0
P1        60    17.96       2.4
P1        20    17.99       2.5
Pm        10    18.16       4.7
P1        60    17.98      12.1
P21/c     20    19.01      18.2
P1        40    18.18      18.5
P1        40    18.27      18.7
P1        20    18.37      21.3
P1        40    18.30      21.7
P1        40    18.33      21.8

The lowest of them:
P21; a 3.443, b 5.335, c 9.813, α 90.0, β 100.1, γ 90.0
Si 2a 0.886 0.972 0.774
Cu 2a 0.306 0.467 0.611
S 2a 0.600 0.226 0.199
S 2a 0.203 0.683 0.405
F 2a 0.951 0.151 0.904
Cu has 4 S at 2.29–2.30 Å; Si has 4 S/F at 1.58–2.18 Å.

The lowest states of the two searches for CeSiF7, in the potential:
group  atoms  Å³/atom  meV/atom
P21/c     36    13.05       0.0
P21/c     36    13.06       0.0
P21       54    13.05       1.5
P21       54    13.07       1.8
P-1       18    14.54      18.4
P-1       18    14.54      18.5
P-1       36    12.16      20.6
P-1       36    12.16      20.6
P1        54    12.21      21.3
P1        54    12.21      21.3
P-1       18    11.93      22.9
P-1       18    11.93      22.9

The lowest of them:
P21/c; a 7.871, b 5.082, c 11.976, α 90.0, β 101.2, γ 90.0
Ce 4e 0.811 0.761 0.665
Si 4e 0.283 0.747 0.598
F 4e 0.065 0.727 0.578
F 4e 0.299 0.480 0.682
F 4e 0.288 0.939 0.713
F 4e 0.265 0.014 0.515
F 4e 0.499 0.766 0.617
F 4e 0.048 0.668 0.805
F 4e 0.279 0.556 0.483
Ce has 8 F at 2.30–2.44 Å; Si has 6 F at 1.68–1.69 Å.

The lowest states of the two searches for CeSiSF5, in the potential:
group  atoms  Å³/atom  meV/atom
P1        32    15.25       0.0
P1        32    15.06       2.7
P-1       32    14.96       9.4
P1        32    15.43      11.5
P1        32    15.00      12.0
P1        32    15.08      17.4
P21       16    14.01      27.9
P-1       16    14.67      31.1
P1        32    15.70      38.9
P1        32    16.89      42.1
P1        24    14.78      42.2
P21/c     32    16.79      43.3

The lowest of them:
P1; a 5.473, b 9.683, c 9.797, α 75.9, β 84.2, γ 75.9
Ce 0.968 0.963 0.970
Ce 0.782 0.538 0.176
Ce 0.500 0.985 0.531
Ce 0.198 0.528 0.768
Si 0.408 0.234 0.132
Si 0.437 0.782 0.825
Si 0.854 0.282 0.599
Si 0.152 0.754 0.361
S 0.663 0.673 0.684
S 0.487 0.987 0.836
S 0.330 0.649 0.009
S 0.093 0.854 0.716
F 0.218 0.141 0.095
F 0.438 0.131 0.299
F 0.667 0.117 0.084
F 0.915 0.498 0.956
F 0.397 0.335 0.964
F 0.164 0.352 0.190
F 0.772 0.779 0.076
F 0.602 0.332 0.171
F 0.710 0.166 0.550
F 0.183 0.643 0.521
F 0.991 0.646 0.317
F 0.134 0.183 0.545
F 0.880 0.861 0.414
F 0.889 0.173 0.764
F 0.426 0.652 0.309
F 0.820 0.390 0.438
F 0.573 0.372 0.656
F 0.317 0.862 0.405
F 0.012 0.389 0.649
F 0.123 0.866 0.202
Ce has 8 or 9 S/F at 2.29–3.16 Å (uncounted ones from 2.97); Si has 4 or 6 S/F at 1.65–2.14 Å.

The lowest states of the two searches for Ce3SiS6F, in the potential:
group  atoms  Å³/atom  meV/atom
P21       22    21.06       0.0
P21       22    21.05       0.0
Cc        22    21.26       6.1
Cc        22    21.26       6.1
P1        44    21.24       8.4
P1        44    21.24       8.4
P-1       22    21.74      13.1
Pc        44    21.38      15.1
Pc        44    21.38      15.1
P1        44    21.06      15.5
P1        44    21.06      15.5
Cm        22    21.33      15.5

The lowest of them:
P21; a 8.987, b 5.851, c 9.413, α 90.0, β 110.6, γ 90.0
Ce 2a 0.862 0.237 0.607
Ce 2a 0.816 0.256 0.123
Ce 2a 0.382 0.291 0.683
Si 2a 0.326 0.332 0.189
S 2a 0.300 0.975 0.188
S 2a 0.898 0.994 0.894
S 2a 0.530 0.973 0.927
S 2a 0.562 0.965 0.586
S 2a 0.920 0.726 0.573
S 2a 0.839 0.741 0.185
F 2a 0.286 0.674 0.667
Ce has 7 to 9 S/F at 2.39–3.23 Å; Si has 4 S at 2.11–2.14 Å.

The lowest states of the two searches for Cu4SiS4, in the potential:
group  atoms  Å³/atom  meV/atom
C2        18    16.99       0.0
C2        18    16.99       0.0
Aea2      18    17.54       0.9
P1        27    17.58       1.7
C2        27    17.58       1.8
I222       9    17.59       1.9
I222       9    17.59       1.9
C2        18    16.95       2.4
C2        18    16.95       2.4
P21       18    17.32       2.5
C2        27    17.61       2.6
C2        18    17.61       2.7

The lowest of them:
C2; a 11.314, b 5.587, c 11.104, α 90.0, β 119.4, γ 90.0
Si 4c 0.499 0.484 0.274
Cu 4c 0.258 0.973 0.127
Cu 4c 0.248 0.510 0.380
Cu 2a 0.000 0.109 0.000
Cu 4c 0.514 0.998 0.130
Cu 2b 0.500 0.981 0.500
S 4c 0.137 0.180 0.225
S 4c 0.619 0.252 0.437
S 4c 0.377 0.726 0.311
S 4c 0.371 0.290 0.086
Cu has 2 or 4 S at 2.17–2.42 Å; Si has 4 S at 2.10–2.18 Å.

The lowest states of the two searches for Cu2Si2S5, in the potential:
group  atoms  Å³/atom  meV/atom
Cmc21     18    18.82       0.0
P21       18    18.43      10.5
P21       18    18.43      10.5
C2         9    18.50      13.7
C2         9    18.50      13.7
P1        18    19.15      20.3
Cc        18    18.42      21.2
P1        18    18.67      21.9
P1         9    18.26      22.4
P1         9    18.26      22.4
Cc        18    18.59      23.1
C2        18    18.31      25.1

The lowest of them:
Cmc21; a 17.604, b 6.479, c 5.941, α 90.0, β 90.0, γ 90.0
Si 8b 0.902 0.842 0.364
Cu 8b 0.805 0.663 0.884
S 8b 0.693 0.175 0.267
S 8b 0.596 0.650 0.232
S 4a 0.000 0.674 0.256
Cu has 4 S at 2.27–2.32 Å; Si has 4 S at 2.08–2.19 Å.
